# Thermal expansion and heat capacity: Si3SnGeO9, polymorph S736

The nominal charges in Si3SnGeO9 are Si +4, Sn +2, Ge +4 and O -2.

Thermal expansion and heat capacity of polymorph S736, from harmonic phonons in the learned potential
| At 300 K | Value | Error bar | The bar covers |
| --- | --- | --- | --- |
| Volume expansion, first order (10⁻⁶/K) | 18.8 | ±1.2 | supercell, mesh and strain; the two theories |
| Volume expansion, quasi-harmonic over volume (10⁻⁶/K) | 20.0 | ±1.2 | the two theories; the fit's range |
| Grüneisen parameter, αBV/Cv | 0.30 | ±0.02 | supercell, mesh and strain; the two theories |
| Cp (J/(K mol of atoms)) | 16.10 | ±0.01 | supercell, mesh and strain; the expansion's bar |
| Vibrational entropy (J/(K mol of atoms)) | 17.24 | ±0.01 | supercell, mesh and strain |
| Static bulk modulus (GPa) | 28.3 | ±0.1 | supercell, mesh and strain |
| Bulk modulus, quasi-harmonic over volume (GPa) | 27.3 | ±0.2 | the fit's range |
| Cp (J/(g K)) | 0.537 | ±0.001 | supercell, mesh and strain; the expansion's bar |
| Debye temperature of the hot limit, from the mean square frequency (K) | 1132 | not calculated | nothing |

Linear expansion of S736 at 300 K, to first order (10⁻⁶/K)
| Run | Along a | Along b | Along c | Least principal value | Middle | Greatest |
| --- | --- | --- | --- | --- | --- | --- |
| Main | 7.6 | 9.8 | 9.5 | −6.9 | 9.8 | 15.9 |
| Repeated with other settings | 7.4 | 10.1 | 9.8 | −6.6 | 10.1 | 15.8 |

Against temperature
| T (K) | Volume expansion, first order (10⁻⁶/K) | Volume expansion, quasi-harmonic over volume (10⁻⁶/K) | Cp, first order (J/(g K)) | Bulk modulus, quasi-harmonic over volume (GPa) |
| --- | --- | --- | --- | --- |
| 100 | 8.8 | 9.3 | 0.225 | 27.7 |
| 200 | 14.9 | 15.7 | 0.413 | 27.5 |
| 300 | 18.8 | 20.0 | 0.537 | 27.3 |
| 400 | 21.1 | 22.5 | 0.622 | 27.1 |
| 600 | 23.2 | 25.3 | 0.718 | 26.5 |
| 900 | 24.3 | 27.4 | 0.780 | 25.7 |

Sources of the error bar on the first-order volume expansion of S736, added in quadrature
| Source | Arithmetic | Change (10⁻⁶/K) |
| --- | --- | --- |
| supercell, mesh and strain | 19.24 − 18.82 | 0.42 |
| the two theories | 19.99 − 18.82 | 1.17 |

Limits and warnings
No bar covers anharmonicity beyond the quasi-harmonic level or the functional's error.
With the force constants interpolated between the supercell's own wave vectors, S736 has imaginary modes down to 0.15i THz, which are left out of any sum that meets them. At q = (1/15, 1/30, −1/10) in the conventional cell's reciprocal axes, interpolation gives 0.15i THz, and a supercell that holds that wave vector gives 0.34 THz. So that mode is an artefact of the interpolation.
No separate long-range electric term is added to the phonons, so the splitting of longitudinal from transverse optical modes is missing at Γ and rough near it.
Values above room temperature assume that the phase survives.

Wall time and hardware
The relaxation and the phonons at rest, under strain and at each volume, with their tests, in the learned potential, for S736 (28 atoms in the cell): 78 s on one H100 and 20 CPU cores, both shared with up to five other calculations.
